# Searches of neighbouring compositions: LuTa3SeBr22

DFT here is VASP in r²SCAN+rVV10. “The potential” is a learned interatomic potential.

LuTa3Br18, as DFT relaxed it:
P1; a 7.206, b 9.736, c 11.400, α 112.8, β 105.4, γ 96.7
Lu 0.090 0.955 0.682
Ta 0.734 0.599 0.325
Ta 0.447 0.312 0.682
Ta 0.093 0.953 0.039
Br 0.809 0.442 0.450
Br 0.052 0.163 0.576
Br 0.705 0.803 0.248
Br 0.369 0.463 0.886
Br 0.034 0.142 0.914
Br 0.151 0.763 0.122
Br 0.737 0.826 0.911
Br 0.449 0.080 0.118
Br 0.030 0.140 0.228
Br 0.696 0.805 0.556
Br 0.156 0.770 0.809
Br 0.815 0.434 0.134
Br 0.484 0.100 0.783
Br 0.475 0.112 0.477
Br 0.367 0.481 0.578
Br 0.380 0.488 0.240
Br 0.800 0.420 0.790
Br 0.127 0.747 0.451
Lu has 6 Br at 2.73 Å; Ta has 6 Br at 2.41–2.74 Å.

The relaxation of LuTa3Br18 on the coarser k-mesh, printed by the script:
step   energy/eV  volume/Å³  force/(eV/Å)  pressure/GPa  cycles
   1  -451.74346    673.024        0.1736         0.809      10
   2  -451.75923    686.574         0.172         0.516      12
   3  -451.77448    688.754        0.0104         0.009      14

VASP's OSZICAR for LuTa3Br18, on the final 4×3×3 k-mesh:
       N       E                     dE             d eps       ncg     rms          rms(c)
DAV:   1    -0.452030363069E+03   -0.45203E+03   -0.53083E+00  4716   0.980E+00    0.698E+01
DAV:   2    -0.451800199471E+03    0.23016E+00   -0.46278E-01  5840   0.291E+00    0.412E+01
DAV:   3    -0.451899596980E+03   -0.99398E-01   -0.15737E-01  5748   0.223E+00    0.702E+00
DAV:   4    -0.451796575557E+03    0.10302E+00   -0.68761E-02  5464   0.125E+00    0.132E+00
DAV:   5    -0.451802936565E+03   -0.63610E-02   -0.28554E-02  5502   0.465E-01    0.615E-01
DAV:   6    -0.451802945265E+03   -0.87005E-05   -0.19867E-03  6392   0.136E-01    0.315E-01
DAV:   7    -0.451802936306E+03    0.89590E-05   -0.15917E-04  6520   0.453E-02    0.791E-02
DAV:   8    -0.451802948905E+03   -0.12599E-04   -0.45189E-05  5344   0.217E-02    0.120E-02
DAV:   9    -0.451802950982E+03   -0.20769E-05   -0.34999E-06  2884   0.913E-03
   1 F= -.45180295E+03 E0= -.45180295E+03  d E =-.931842E-56

LuTaBr8, as DFT relaxed it:
C2/c; a 12.313, b 15.433, c 6.732, α 90.0, β 90.3, γ 90.0
Lu 4e 0.500 0.567 0.750
Ta 4e 0.500 0.170 0.250
Br 8f 0.622 0.698 0.596
Br 8f 0.615 0.188 0.549
Br 8f 0.379 0.069 0.408
Br 8f 0.130 0.944 0.580
Lu has 6 Br at 2.73–2.74 Å; Ta has 6 Br at 2.42–2.74 Å.

The relaxation of LuTaBr8 on the coarser k-mesh, printed by the script:
step   energy/eV  volume/Å³  force/(eV/Å)  pressure/GPa  cycles
   1  -414.18886    630.663        0.1942         0.636      12
   2  -414.19319    643.358        0.1925         0.374      16
   3  -414.20863    639.613        0.0058        -0.006      13

VASP's OSZICAR for LuTaBr8, on the final 4×3×3 k-mesh:
       N       E                     dE             d eps       ncg     rms          rms(c)
DAV:   1    -0.414375714348E+03   -0.41438E+03   -0.46385E+00  4224   0.129E+01    0.567E+01
DAV:   2    -0.414205731994E+03    0.16998E+00   -0.56596E-01  4896   0.548E+00    0.332E+01
DAV:   3    -0.414276169856E+03   -0.70438E-01   -0.21966E-01  4048   0.214E+00    0.622E+00
DAV:   4    -0.414206655805E+03    0.69514E-01   -0.75005E-02  3888   0.116E+00    0.853E-01
DAV:   5    -0.414209411424E+03   -0.27556E-02   -0.20652E-02  4648   0.509E-01    0.452E-01
DAV:   6    -0.414209500036E+03   -0.88611E-04   -0.33162E-03  4576   0.174E-01    0.111E-01
DAV:   7    -0.414209514130E+03   -0.14094E-04   -0.24131E-04  4504   0.557E-02    0.285E-02
DAV:   8    -0.414209522430E+03   -0.83005E-05   -0.41017E-05  3760   0.253E-02    0.814E-03
DAV:   9    -0.414209522431E+03   -0.69849E-09   -0.30040E-06  2160   0.657E-03
   1 F= -.41420952E+03 E0= -.41420952E+03  d E =-.298575E-36

LuTa2Br13, as DFT relaxed it:
P-1; a 6.623, b 12.128, c 13.138, α 90.0, β 98.7, γ 101.0
Lu 2i 0.882 0.043 0.860
Ta 2i 0.440 0.205 0.344
Ta 2i 0.968 0.372 0.783
Br 2i 0.786 0.227 0.440
Br 2i 0.952 0.826 0.287
Br 2i 0.723 0.917 0.528
Br 2i 0.345 0.373 0.407
Br 2i 0.886 0.539 0.361
Br 2i 0.383 0.688 0.316
Br 2i 0.267 0.067 0.976
Br 2i 0.306 0.387 0.896
Br 2i 0.500 0.990 0.740
Br 2i 0.191 0.759 0.068
Br 2i 0.882 0.533 0.862
Br 2i 0.447 0.707 0.813
Br 2i 0.943 0.849 0.774
Lu has 6 Br at 2.73–2.74 Å; Ta has 6 Br at 2.41–2.74 Å.

The relaxation of LuTa2Br13 on the coarser k-mesh, printed by the script:
step   energy/eV  volume/Å³  force/(eV/Å)  pressure/GPa  cycles
   1  -658.62896    996.693        0.1916         0.788      12
   2  -658.65742   1016.758        0.1872         0.511      13
   3   -658.6841   1023.685        0.0102         0.006      13

VASP's OSZICAR for LuTa2Br13, on the final 4×2×2 k-mesh:
       N       E                     dE             d eps       ncg     rms          rms(c)
DAV:   1    -0.658946080539E+03   -0.65895E+03   -0.74453E+00  4597   0.102E+01    0.771E+01
DAV:   2    -0.658795427747E+03    0.15065E+00   -0.51737E-01  6136   0.363E+00    0.463E+01
DAV:   3    -0.658866740552E+03   -0.71313E-01   -0.17561E-01  5078   0.171E+00    0.628E+00
DAV:   4    -0.658798968029E+03    0.67773E-01   -0.61347E-02  4968   0.883E-01    0.109E+00
DAV:   5    -0.658802065580E+03   -0.30976E-02   -0.21735E-02  5948   0.472E-01    0.297E-01
DAV:   6    -0.658802216794E+03   -0.15121E-03   -0.28592E-03  5656   0.126E-01    0.101E-01
DAV:   7    -0.658802211652E+03    0.51422E-05   -0.30709E-04  5879   0.635E-02    0.302E-02
DAV:   8    -0.658802217371E+03   -0.57189E-05   -0.73827E-05  4544   0.193E-02
   1 F= -.65880222E+03 E0= -.65880222E+03  d E =-.139630E-34

Ta2SeBr14, as DFT relaxed it:
P1; a 6.538, b 7.543, c 11.897, α 71.7, β 89.8, γ 72.8
Ta 0.837 0.252 0.697
Ta 0.169 0.876 0.290
Se 0.008 0.758 0.993
Br 0.417 0.018 0.350
Br 0.999 0.277 0.510
Br 0.873 0.191 0.212
Br 0.130 0.875 0.779
Br 0.426 0.541 0.340
Br 0.572 0.572 0.645
Br 0.003 0.786 0.476
Br 0.594 0.088 0.643
Br 0.293 0.457 0.047
Br 0.738 0.645 0.939
Br 0.283 0.941 0.076
Br 0.890 0.717 0.207
Br 0.118 0.349 0.777
Br 0.719 0.151 0.912
Ta has 6 Br at 2.41–2.79 Å; Se has 4 Br at 2.35–2.63 Å.

The relaxation of Ta2SeBr14 on the coarser k-mesh, printed by the script:
step   energy/eV  volume/Å³  force/(eV/Å)  pressure/GPa  cycles
   1   -311.8441    514.652        0.3391         1.006       9
   2   -311.8587    525.014        0.3348          0.72      12
   3  -311.88841    528.654        0.0618         0.031      11
   4  -311.88915    529.809        0.0097         0.006      12

VASP's OSZICAR for Ta2SeBr14, on the final 4×4×2 k-mesh:
       N       E                     dE             d eps       ncg     rms          rms(c)
DAV:   1    -0.312080252590E+03   -0.31208E+03   -0.34973E+00  3536   0.887E+00    0.522E+01
DAV:   2    -0.311892447661E+03    0.18780E+00   -0.31648E-01  3968   0.251E+00    0.305E+01
DAV:   3    -0.311960228707E+03   -0.67781E-01   -0.14400E-01  4000   0.197E+00    0.505E+00
DAV:   4    -0.311886256930E+03    0.73972E-01   -0.57953E-02  3976   0.118E+00    0.880E-01
DAV:   5    -0.311890761833E+03   -0.45049E-02   -0.20172E-02  4120   0.419E-01    0.384E-01
DAV:   6    -0.311890742250E+03    0.19583E-04   -0.18819E-03  4184   0.129E-01    0.124E-01
DAV:   7    -0.311890724333E+03    0.17917E-04   -0.20432E-04  4272   0.473E-02    0.933E-02
DAV:   8    -0.311890724503E+03   -0.17016E-06   -0.24542E-05  3568   0.158E-02
   1 F= -.31189072E+03 E0= -.31189072E+03  d E =-.278019E-39

TaBr5, as DFT relaxed it:
P-1; a 6.510, b 7.103, c 9.648, α 109.0, β 90.9, γ 116.2
Ta 2i 0.106 0.220 0.722
Br 2i 0.877 0.383 0.648
Br 2i 0.246 0.186 0.455
Br 2i 0.548 0.417 0.166
Br 2i 0.691 0.993 0.252
Br 2i 0.075 0.814 0.065
Ta has 6 Br at 2.42–2.71 Å.

The relaxation of TaBr5 on the coarser k-mesh, printed by the script:
step   energy/eV  volume/Å³  force/(eV/Å)  pressure/GPa  cycles
   1  -244.66267     400.85        0.0355        -0.588      10
   2  -244.69156    392.884        0.0383        -0.459      12
   3  -244.73139    375.964        0.0213        -0.085      12
   4  -244.73321    370.464        0.0067          0.06      10
   5  -244.73344    371.852        0.0019          0.01      14

VASP's OSZICAR for TaBr5, on the final 4×4×3 k-mesh:
       N       E                     dE             d eps       ncg     rms          rms(c)
DAV:   1    -0.245703773845E+03   -0.24570E+03   -0.32016E+00  3607   0.111E+01    0.554E+01
DAV:   2    -0.244728628163E+03    0.97515E+00   -0.12679E+00  3411   0.610E+00    0.308E+01
DAV:   3    -0.244905030058E+03   -0.17640E+00   -0.23099E-01  3518   0.338E+00    0.869E+00
DAV:   4    -0.244724221397E+03    0.18081E+00   -0.12327E-01  3922   0.213E+00    0.817E-01
DAV:   5    -0.244736661829E+03   -0.12440E-01   -0.41337E-02  3831   0.721E-01    0.787E-01
DAV:   6    -0.244736641311E+03    0.20518E-04   -0.19185E-03  4230   0.141E-01    0.471E-01
DAV:   7    -0.244736635683E+03    0.56278E-05   -0.43287E-04  4055   0.102E-01    0.476E-01
DAV:   8    -0.244736612742E+03    0.22941E-04   -0.14121E-04  3863   0.497E-02    0.132E-01
DAV:   9    -0.244736613015E+03   -0.27291E-06   -0.15482E-05  3832   0.166E-02
   1 F= -.24473661E+03 E0= -.24473661E+03  d E =-.121906E-14

Br, as DFT relaxed it:
Cmce; a 6.776, b 4.182, c 8.652, α 90.0, β 90.0, γ 90.0
Br 8f 0.500 0.646 0.117
Br–Br contacts of 2.36 Å.

The relaxation of Br on the coarser k-mesh, printed by the script:
step  energy/eV  volume/Å³  force/(eV/Å)  pressure/GPa  cycles
   1  -52.21474    136.246        0.0557        -0.662       7
   2  -52.23058    133.533        0.0527        -0.547       9
   3  -52.26442    127.345        0.0112        -0.397      10
   4  -52.26892    119.713        0.0194         0.273      11
   5  -52.27252     123.01        0.0198        -0.044      10
   6  -52.27262    122.603        0.0126         0.039       9

VASP's OSZICAR for Br, on the final 9×9×4 k-mesh:
       N       E                     dE             d eps       ncg     rms          rms(c)
DAV:   1    -0.522728698828E+02   -0.52273E+02   -0.50107E-01  4856   0.392E+00    0.344E-01
DAV:   2    -0.522728690690E+02    0.81379E-06   -0.12284E-02  6104   0.526E-01    0.220E-01
DAV:   3    -0.522726440334E+02    0.22504E-03   -0.31074E-03  5552   0.272E-01    0.415E-02
DAV:   4    -0.522726588735E+02   -0.14840E-04   -0.49470E-04  5800   0.962E-02    0.270E-02
DAV:   5    -0.522726794507E+02   -0.20577E-04   -0.51083E-05  5856   0.389E-02    0.733E-03
DAV:   6    -0.522726788046E+02    0.64606E-06   -0.17114E-06  5408   0.592E-03
   1 F= -.52272679E+02 E0= -.52272679E+02  d E =-.150735E-13

Lu5Br8, as DFT relaxed it:
C2/m; a 20.204, b 3.759, c 14.104, α 90.0, β 133.2, γ 90.0
Lu 4i 0.109 0.000 0.623
Lu 4i 0.979 0.500 0.641
Lu 2a 0.000 0.000 0.000
Br 4i 0.058 0.000 0.245
Br 4i 0.200 0.500 0.592
Br 4i 0.371 0.000 0.918
Br 4i 0.834 0.500 0.177
Lu has 4 or 6 Br at 2.74–2.89 Å.

The relaxation of Lu5Br8 on the coarser k-mesh, printed by the script:
step   energy/eV  volume/Å³  force/(eV/Å)  pressure/GPa  cycles
   1  -312.16091    418.842        0.2363        -0.322      25
   2  -312.20034    410.504        0.2373         -0.12      20
   3  -312.27263    394.826        0.1359         0.057      26
   4  -312.28601    388.573        0.0279          0.09      18
   5  -312.28716    390.684        0.0152         0.035      43
   6  -312.28701    392.325        0.0439        -3.109      54
   7  -312.27438     390.26        0.0767         0.019      48
   8  -312.28741    390.631        0.0084        -0.019      17

VASP's OSZICAR for Lu5Br8, on the final 9×4×4 k-mesh:
       N       E                     dE             d eps       ncg     rms          rms(c)
DAV:   1     0.333249476012E+04    0.33325E+04   -0.53046E+04 50832   0.522E+03
DAV:   2     0.626225342456E+03   -0.27063E+04   -0.24982E+04 45352   0.159E+03
DAV:   3    -0.167625433330E+03   -0.79385E+03   -0.74470E+03 36616   0.419E+02
DAV:   4    -0.317801590903E+03   -0.15018E+03   -0.14609E+03 40456   0.135E+02
DAV:   5    -0.333332106096E+03   -0.15531E+02   -0.15383E+02 49872   0.426E+01
DAV:   6    -0.334411246188E+03   -0.10791E+01   -0.10760E+01 57696   0.848E+00    0.117E+01
DAV:   7    -0.312953021689E+03    0.21458E+02   -0.47924E+00 43808   0.310E+01    0.934E+00
DAV:   8    -0.312288345151E+03    0.66468E+00   -0.48962E+00 51624   0.202E+01    0.395E+00
DAV:   9    -0.312293528046E+03   -0.51829E-02   -0.13357E+00 43840   0.684E+00    0.269E+00
DAV:  10    -0.312265704471E+03    0.27824E-01   -0.20433E-01 53008   0.536E+00    0.106E+00
DAV:  11    -0.312272135924E+03   -0.64315E-02   -0.10263E-01 45488   0.345E+00    0.488E-01
DAV:  12    -0.312273955945E+03   -0.18200E-02   -0.45924E-02 51536   0.174E+00    0.242E-01
DAV:  13    -0.312276156633E+03   -0.22007E-02   -0.13237E-02 44880   0.109E+00    0.180E-01
DAV:  14    -0.312277090607E+03   -0.93397E-03   -0.34111E-03 48496   0.729E-01    0.851E-02
DAV:  15    -0.312277619387E+03   -0.52878E-03   -0.21392E-03 47928   0.406E-01    0.691E-02
DAV:  16    -0.312277868833E+03   -0.24945E-03   -0.64552E-04 41720   0.161E-01    0.668E-02
DAV:  17    -0.312277639865E+03    0.22897E-03   -0.24034E-04 39160   0.616E-02    0.592E-02
DAV:  18    -0.312277388048E+03    0.25182E-03   -0.42011E-04 45456   0.121E-01    0.407E-02
DAV:  19    -0.312277270334E+03    0.11771E-03   -0.77723E-04 46872   0.166E-01    0.228E-02
DAV:  20    -0.312277313963E+03   -0.43628E-04   -0.20052E-04 47104   0.865E-02    0.135E-02
DAV:  21    -0.312277297893E+03    0.16070E-04   -0.13343E-04 47064   0.845E-02    0.782E-03
DAV:  22    -0.312277300259E+03   -0.23663E-05   -0.49873E-05 40064   0.626E-02    0.608E-03
DAV:  23    -0.312277295195E+03    0.50635E-05   -0.18096E-05 28584   0.339E-02    0.337E-03
DAV:  24    -0.312277293022E+03    0.21734E-05   -0.82976E-06 26312   0.127E-02
   1 F= -.31227729E+03 E0= -.31226457E+03  d E =-.254527E-01  mag=     0.0040

SeBr4, as DFT relaxed it:
C2/c; a 17.131, b 10.458, c 15.415, α 90.0, β 116.7, γ 90.0
Se 8f 0.501 0.731 0.892
Se 8f 0.360 0.022 0.681
Br 8f 0.619 0.745 0.050
Br 8f 0.500 0.504 0.874
Br 8f 0.874 0.752 0.693
Br 8f 0.500 0.007 0.626
Br 8f 0.613 0.747 0.563
Br 8f 0.257 0.019 0.513
Br 8f 0.629 0.749 0.815
Br 8f 0.257 0.006 0.746
Se has 3 Br at 2.37–2.42 Å.

The relaxation of SeBr4 on the coarser k-mesh, printed by the script:
step   energy/eV  volume/Å³  force/(eV/Å)  pressure/GPa  cycles
   1  -536.88294   1449.059        0.2253        -0.752       8
   2  -537.03468   1420.269         0.227        -0.708      10
   3  -537.29257   1372.533        0.2174         -0.63       9
   4  -537.52891    1324.09        0.1896        -0.501       9
   5  -537.69389   1281.971        0.1475        -0.333       9
   6  -537.77765   1241.256        0.0666        -0.069       9
   7  -537.78272   1233.798         0.017         0.005       9

VASP's OSZICAR for SeBr4, on the final 3×3×2 k-mesh:
       N       E                     dE             d eps       ncg     rms          rms(c)
DAV:   1    -0.537779875813E+03   -0.53778E+03   -0.48902E+00  3712   0.671E+00    0.992E-01
DAV:   2    -0.537761141480E+03    0.18734E-01   -0.11858E-01  4200   0.106E+00    0.502E-01
DAV:   3    -0.537766080465E+03   -0.49390E-02   -0.55508E-02  4216   0.480E-01    0.255E-01
DAV:   4    -0.537766094724E+03   -0.14259E-04   -0.60348E-03  4008   0.229E-01    0.150E-01
DAV:   5    -0.537766682460E+03   -0.58774E-03   -0.25362E-03  3982   0.131E-01    0.272E-02
DAV:   6    -0.537766670069E+03    0.12391E-04   -0.13543E-04  4176   0.248E-02    0.203E-02
DAV:   7    -0.537766665121E+03    0.49478E-05   -0.36754E-05  3192   0.166E-02
   1 F= -.53776667E+03 E0= -.53776667E+03  d E =-.253919E-20

The lowest states of the two searches for TaSeBr9, in the potential:
group  atoms  Å³/atom  meV/atom
P21/m     22    30.50       0.0
P21/m     22    30.50       0.0
R3m       22    30.33       0.8
Pm        22    30.33       1.3
Pm        22    30.33       1.3
R-3m      22    30.42       1.4
R-3m      22    30.41       1.6
P-1       22    30.38       2.7
Cc        22    30.32       2.9
P63       22    30.20       3.7
P21/m     22    30.24       3.8
P21/m     22    30.24       3.8

The lowest of them:
P21/m; a 6.447, b 11.089, c 9.630, α 90.0, β 102.9, γ 90.0
Ta 2e 0.356 0.250 0.843
Se 2e 0.229 0.250 0.442
Br 4f 0.541 0.592 0.328
Br 2e 0.281 0.750 0.015
Br 2e 0.494 0.750 0.678
Br 2e 0.013 0.750 0.334
Br 4f 0.764 0.913 0.024
Br 4f 0.970 0.909 0.679
Ta has 6 Br at 2.43–2.60 Å; Se has 3 Br at 2.33 Å.

The lowest states of the two searches for LuBr3, in the potential:
group  atoms  Å³/atom  meV/atom
R-3        8    32.66       0.0
R-3        8    32.64       0.0
P-31c     16    32.66       0.0
P-31c     16    32.66       0.0
P-1       16    32.75       0.1
P-1       16    32.74       0.2
P1        24    32.77       0.2
C2/m       8    32.83       0.3
C2/m       8    32.80       0.3
P-1       24    32.73       0.3
P1        24    32.71       0.3
Cmc21     16    32.76       0.4

The lowest of them:
R-3; a 6.908, b 6.908, c 18.965, α 90.0, β 90.0, γ 120.0
Lu 6c 0.333 0.667 0.333
Br 18f 0.315 0.333 0.251
Lu has 6 Br at 2.73 Å.

The lowest states of the two searches for Ta2SeBr14, in the potential:
group  atoms  Å³/atom  meV/atom
P1        17    30.27       0.0
P1        17    29.77       8.7
P1        17    31.07       9.0
P1        34    30.40       9.0
P1        34    31.05       9.1
P1        34    30.42       9.8
P1        17    31.74      11.8
P-1       34    31.68      12.1
P1        34    32.12      17.6
P1        34    32.10      17.6
P1        17    31.77      18.4
P1        34    32.09      20.4

The lowest of them:
P1; a 6.475, b 7.453, c 11.801, α 71.8, β 89.8, γ 72.9
Ta 0.834 0.254 0.696
Ta 0.173 0.877 0.291
Se 0.008 0.759 0.994
Br 0.421 0.020 0.352
Br 0.999 0.275 0.509
Br 0.872 0.191 0.212
Br 0.129 0.870 0.780
Br 0.428 0.539 0.340
Br 0.570 0.577 0.642
Br 0.003 0.785 0.476
Br 0.591 0.085 0.644
Br 0.289 0.457 0.048
Br 0.738 0.646 0.938
Br 0.288 0.943 0.076
Br 0.890 0.714 0.206
Br 0.120 0.347 0.777
Br 0.714 0.156 0.912
Ta has 6 Br at 2.40–2.81 Å; Se has 4 Br at 2.32–2.59 Å.

The lowest states of the two searches for LuSeBr7, in the potential:
group  atoms  Å³/atom  meV/atom
P-1       18    31.20       0.0
P1        18    33.23       1.2
P-1       18    31.79       2.5
P-1       18    31.80       2.5
P-1       18    32.82       3.1
P-1       18    32.30       4.1
P-1       18    32.11       4.4
P-1       18    31.92       5.3
P-1       18    31.89       5.3
C2        18    30.99       6.0
P-1       18    30.94       8.2
P-1       18    33.09       8.5

The lowest of them:
P-1; a 6.766, b 7.268, c 12.995, α 100.6, β 90.2, γ 116.1
Lu 2i 0.200 0.417 0.912
Se 2i 0.849 0.717 0.689
Br 2i 0.351 0.348 0.097
Br 2i 0.037 0.780 0.541
Br 2i 0.099 0.494 0.731
Br 2i 0.221 0.069 0.811
Br 2i 0.215 0.778 0.033
Br 2i 0.440 0.613 0.390
Br 2i 0.343 0.086 0.324
Lu has 6 Br at 2.66–2.82 Å; Se has 3 Br at 2.32–2.36 Å.

The lowest states of the two searches for Lu2SeBr10, in the potential:
group  atoms  Å³/atom  meV/atom
P1        13    32.18       0.0
P1        13    34.20       4.2
P1        13    34.21       4.2
P1        26    34.00       6.1
P1        26    33.55       8.7
P1        26    34.42      10.0
P1        52    34.33      10.1
P1        52    34.77      12.6
P1        52    34.98      12.9
P1        52    34.91      13.1
P1        52    35.06      13.5
P1        52    35.66      13.8

The lowest of them:
P1; a 6.724, b 6.759, c 10.235, α 106.3, β 104.3, γ 99.6
Lu 0.660 0.460 0.948
Lu 0.315 0.855 0.815
Se 0.550 0.269 0.294
Br 0.077 0.866 0.578
Br 0.259 0.061 0.321
Br 0.391 0.473 0.698
Br 0.894 0.459 0.198
Br 0.495 0.598 0.386
Br 0.297 0.248 0.986
Br 0.583 0.841 0.075
Br 0.994 0.662 0.893
Br 0.805 0.246 0.482
Br 0.680 0.070 0.789
Lu has 6 Br at 2.58–2.86 Å; Se has 3 Br at 2.29–2.34 Å.

The lowest states of the two searches for LuSe2Br11, in the potential:
group  atoms  Å³/atom  meV/atom
P-1       28    30.67       0.0
P1        56    33.00      11.6
P1        56    32.81      11.9
P1        14    32.77      11.9
P1        28    32.31      13.7
P1        28    31.73      14.6
P-1       28    31.53      14.9
P1        56    33.19      15.2
P1        28    31.66      16.0
P1        14    33.13      16.2
P-1       28    33.74      17.3
P1        28    33.49      17.8

The lowest of them:
P1; a 6.572, b 7.658, c 17.942, α 90.4, β 91.0, γ 108.0
Lu 0.658 0.103 0.236
Lu 0.385 0.803 0.772
Se 0.207 0.264 0.126
Se 0.583 0.801 0.419
Se 0.461 0.105 0.588
Se 0.837 0.643 0.881
Br 0.097 0.482 0.828
Br 0.005 0.696 0.000
Br 0.946 0.425 0.180
Br 0.826 0.664 0.375
Br 0.190 0.752 0.637
Br 0.039 0.212 0.007
Br 0.853 0.154 0.370
Br 0.303 0.045 0.464
Br 0.459 0.546 0.097
Br 0.396 0.297 0.271
Br 0.377 0.787 0.284
Br 0.646 0.609 0.737
Br 0.454 0.070 0.093
Br 0.218 0.242 0.632
Br 0.589 0.837 0.914
Br 0.907 0.924 0.174
Br 0.735 0.372 0.555
Br 0.585 0.361 0.911
Br 0.667 0.120 0.723
Br 0.309 0.534 0.452
Br 0.136 0.983 0.833
Br 0.742 0.861 0.544
Lu has 6 Br at 2.68–2.84 Å; Se has 4 Br at 2.31–2.75 Å.

The lowest states of the two searches for LuTaBr8, in the potential:
group   atoms  Å³/atom  meV/atom
C2/c       20    31.53       0.0
P-1        20    31.51       1.5
P-1        20    31.57       2.1
P-1        20    31.75       2.2
P-1        20    31.76       2.2
C2/c       20    31.74       2.3
C2/c       20    31.73       2.3
P-1        20    31.58       2.5
P-1        20    31.68       2.8
P-1        20    31.74       3.3
P-1        20    33.71      13.2
P21212     20    30.89      13.2

The lowest of them:
C2/c; a 12.255, b 15.333, c 6.713, α 90.0, β 90.4, γ 90.0
Lu 4e 0.500 0.568 0.750
Ta 4e 0.500 0.168 0.250
Br 8f 0.622 0.699 0.598
Br 8f 0.614 0.188 0.550
Br 8f 0.378 0.067 0.408
Br 8f 0.130 0.944 0.580
Lu has 6 Br at 2.72–2.74 Å; Ta has 6 Br at 2.41–2.73 Å.

The lowest states of the two searches for LuTa2Br13, in the potential:
group  atoms  Å³/atom  meV/atom
P-1       32    31.15       0.0
P1        32    31.58       9.2
P-1       32    33.50      12.9
P-1       32    32.48      16.5
P1        32    31.58      17.4
P1        32    32.59      18.7
P1        32    31.29      18.7
P1        32    32.60      20.7
P-1       32    32.05      21.3
P-1       32    33.25      25.8
P1        16    33.36      30.5
P1        16    30.89      32.4

The lowest of them:
P-1; a 6.553, b 11.982, c 13.076, α 90.0, β 98.6, γ 100.8
Lu 2i 0.881 0.042 0.859
Ta 2i 0.444 0.206 0.345
Ta 2i 0.969 0.374 0.783
Br 2i 0.792 0.227 0.442
Br 2i 0.950 0.826 0.287
Br 2i 0.726 0.916 0.529
Br 2i 0.347 0.376 0.406
Br 2i 0.882 0.539 0.363
Br 2i 0.383 0.687 0.317
Br 2i 0.268 0.067 0.976
Br 2i 0.308 0.388 0.896
Br 2i 0.498 0.991 0.738
Br 2i 0.192 0.757 0.069
Br 2i 0.883 0.537 0.861
Br 2i 0.440 0.708 0.812
Br 2i 0.940 0.845 0.775
Lu has 6 Br at 2.72–2.73 Å; Ta has 6 Br at 2.40–2.74 Å.

The lowest states of the two searches for LuTa3Br18, in the potential:
group  atoms  Å³/atom  meV/atom
P1        22    30.59       0.0
P1        22    30.59       0.0
C2        22    30.87       2.2
C2        22    30.92       2.6
C2        44    30.90       2.8
C2        22    30.90       2.8
P1        22    30.41       6.6
P1        22    30.28       7.8
P1        44    31.06      15.7
P1        44    30.64      16.8
P1        44    31.61      18.5
C2/c      44    31.92      21.4

The lowest of them:
P1; a 7.141, b 9.680, c 11.312, α 112.8, β 105.4, γ 96.8
Lu 0.089 0.955 0.682
Ta 0.731 0.596 0.322
Ta 0.449 0.314 0.682
Ta 0.093 0.953 0.041
Br 0.808 0.443 0.450
Br 0.051 0.164 0.576
Br 0.705 0.801 0.246
Br 0.369 0.464 0.887
Br 0.035 0.142 0.915
Br 0.152 0.761 0.123
Br 0.737 0.826 0.910
Br 0.451 0.081 0.120
Br 0.029 0.141 0.230
Br 0.694 0.804 0.554
Br 0.159 0.770 0.810
Br 0.815 0.431 0.132
Br 0.485 0.101 0.783
Br 0.476 0.113 0.477
Br 0.366 0.483 0.578
Br 0.375 0.487 0.238
Br 0.805 0.422 0.792
Br 0.127 0.746 0.451
Lu has 6 Br at 2.72 Å; Ta has 6 Br at 2.40–2.73 Å.

The lowest states of the two searches for Lu2TaSeBr15, in the potential:
group  atoms  Å³/atom  meV/atom
P1        19    33.23       0.0
P1        19    32.98       2.5
P1        19    33.40       2.7
P1        19    33.40       2.8
P1        38    33.45       3.2
P1        19    33.35       4.0
P1        38    33.19       4.1
P1        19    33.50       4.2
P1        38    33.50       4.8
P1        19    33.37       6.0
P1        19    33.42       6.9
P1        19    33.70      11.9

The lowest of them:
P1; a 6.732, b 9.726, c 9.906, α 76.8, β 89.0, γ 89.3
Lu 0.119 0.849 0.419
Lu 0.613 0.988 0.558
Ta 0.126 0.588 0.152
Se 0.663 0.244 0.829
Br 0.271 0.846 0.162
Br 0.446 0.728 0.554
Br 0.792 0.471 0.799
Br 0.288 0.105 0.410
Br 0.425 0.494 0.282
Br 0.493 0.239 0.039
Br 0.825 0.720 0.060
Br 0.454 0.989 0.807
Br 0.789 0.986 0.303
Br 0.775 0.240 0.548
Br 0.975 0.360 0.173
Br 0.286 0.613 0.929
Br 0.970 0.593 0.405
Br 0.942 0.115 0.911
Br 0.939 0.834 0.672
Lu has 6 Br at 2.68–2.78 Å; Ta has 6 Br at 2.41–2.73 Å; Se has 3 Br at 2.30–2.35 Å.

The lowest states of the two searches for LuTaSeBr10, in the potential:
group  atoms  Å³/atom  meV/atom
P1        26    31.95       0.0
P1        26    32.32       0.8
P-1       26    31.93       2.2
P1        26    32.51       2.2
P1        26    32.50       2.9
P1        26    32.52       4.1
P1        26    32.95       4.1
P1        26    32.61       4.4
P1        26    32.54       4.5
P1        26    32.52       4.9
P-1       26    32.45       5.1
P-1       26    32.76       5.3

The lowest of them:
P1; a 6.682, b 7.188, c 19.379, α 88.8, β 83.8, γ 63.9
Lu 0.486 0.493 0.949
Lu 0.997 0.402 0.053
Ta 0.010 0.241 0.254
Ta 0.446 0.661 0.747
Se 0.582 0.662 0.492
Se 0.943 0.070 0.607
Br 0.127 0.239 0.545
Br 0.038 0.721 0.983
Br 0.546 0.644 0.068
Br 0.486 0.870 0.397
Br 0.940 0.849 0.522
Br 0.445 0.174 0.017
Br 0.415 0.043 0.219
Br 0.427 0.352 0.826
Br 0.606 0.460 0.258
Br 0.484 0.948 0.690
Br 0.966 0.095 0.131
Br 0.048 0.859 0.789
Br 0.062 0.406 0.353
Br 0.856 0.435 0.733
Br 0.971 0.955 0.310
Br 0.521 0.795 0.867
Br 0.048 0.545 0.175
Br 0.372 0.508 0.651
Br 0.530 0.382 0.457
Br 0.936 0.253 0.932
Lu has 6 Br at 2.71–2.74 Å; Ta has 6 Br at 2.40–2.74 Å; Se has 2 Br at 2.31–2.32 Å.

The lowest states of the two searches for LuTa3SeBr20, in the potential:
group  atoms  Å³/atom  meV/atom
P1        50    33.37       0.0
P1        50    33.46       0.1
P1        50    33.53       0.2
P1        50    33.50       0.4
P1        50    33.54       0.5
P1        50    33.73       0.5
P1        25    31.97       8.3
P1        25    31.90       8.4
P1        25    30.88      10.1
P1        25    31.41      10.7
P1        50    31.59      11.3
P1        25    31.50      11.6

The lowest of them:
P1; a 12.607, b 13.252, c 13.358, α 64.2, β 62.0, γ 61.7
Lu 0.440 0.020 0.853
Lu 0.187 0.520 0.354
Ta 0.289 0.841 0.804
Ta 0.030 0.866 0.360
Ta 0.781 0.867 0.914
Ta 0.939 0.367 0.414
Ta 0.566 0.342 0.304
Ta 0.244 0.366 0.860
Se 0.459 0.856 0.335
Se 0.850 0.355 0.836
Br 0.166 0.397 0.251
Br 0.687 0.897 0.751
Br 0.506 0.713 0.722
Br 0.833 0.819 0.480
Br 0.694 0.703 0.036
Br 0.067 0.202 0.536
Br 0.558 0.214 0.222
Br 0.368 0.320 0.980
Br 0.803 0.553 0.812
Br 0.333 0.054 0.311
Br 0.211 0.679 0.941
Br 0.074 0.738 0.224
Br 0.977 0.746 0.801
Br 0.977 0.246 0.300
Br 0.669 0.180 0.441
Br 0.464 0.238 0.724
Br 0.225 0.881 0.643
Br 0.144 0.651 0.490
Br 0.843 0.856 0.064
Br 0.739 0.355 0.564
Br 0.750 0.383 0.144
Br 0.217 0.150 0.990
Br 0.001 0.959 0.495
Br 0.541 0.003 0.005
Br 0.384 0.023 0.677
Br 0.415 0.525 0.178
Br 0.045 0.458 0.995
Br 0.953 0.502 0.506
Br 0.819 0.056 0.786
Br 0.375 0.821 0.966
Br 0.942 0.038 0.218
Br 0.300 0.538 0.718
Br 0.840 0.556 0.287
Br 0.339 0.321 0.466
Br 0.519 0.496 0.391
Br 0.611 0.855 0.385
Br 0.140 0.360 0.746
Br 0.252 0.862 0.246
Br 0.096 0.996 0.890
Br 0.648 0.354 0.885
Lu has 6 Br at 2.71–2.74 Å; Ta has 6 Br at 2.40–2.74 Å; Se has 2 Br at 2.31 Å.
